# Thermal expansion and heat capacity: KTl2Zn12Ag6Au3F36, polymorph F1-3

The nominal charges in KTl2Zn12Ag6Au3F36 are K +1, Tl +1, Zn +2, Ag +1, Au +1 and F -1.

The phonons here are calculated in the learned interatomic potential that was used for the structure search.

## Polymorph F1-3

The structure (P1, 60 atoms) was taken from DFT and relaxed again in the learned potential, since phonons need a structure at rest in the forces that are used. Its volume went from 12.870 to 12.921 Å³ per atom, a change of 0.4%, and the furthest that an atom moved within the cell was 0.086 Å. The conventional cell is then a = 7.411, b = 9.110 and c = 12.926 Å, with α = 102.1°, β = 92.8° and γ = 113.3°.

The force constants come from moving each of the 60 atoms of the primitive cell by ±0.02 Å along three axes, in a supercell of 3120 atoms whose shortest repeat is 36.3 Å. On a mesh of 8×8×4 wave vectors, which avoids Γ, the frequencies reach 16.15 THz and average 6.63 THz. As interpolated, the lowest is imaginary, at 0.20i THz, and the 0.06% of the modes that are imaginary or under 0.1 THz are left out of every sum.

The softest interpolated modes were calculated again in supercells that hold their wave vectors, which are given in the conventional cell's reciprocal axes.

| q | Atoms in the supercell | Lowest mode as interpolated (THz) | Calculated directly (THz) |
| --- | --- | --- | --- |
| (1/2, 0, 1/2) | 120 | 0.24i | 0.22i |

The harmonic modes give the following.

| T (K) | Heat capacity at a fixed cell (J/(K mol of atoms)) | Vibrational entropy (J/(K mol of atoms)) |
| --- | --- | --- |
| 50 | 6.32 | 4.19 |
| 100 | 12.81 | 10.68 |
| 150 | 17.08 | 16.75 |
| 200 | 19.65 | 22.05 |
| 250 | 21.21 | 26.62 |
| 300 | 22.20 | 30.58 |
| 350 | 22.85 | 34.05 |
| 400 | 23.30 | 37.14 |
| 450 | 23.62 | 39.90 |
| 500 | 23.86 | 42.40 |
| 600 | 24.17 | 46.78 |
| 700 | 24.37 | 50.52 |
| 800 | 24.50 | 53.79 |
| 900 | 24.59 | 56.68 |
| 1000 | 24.65 | 59.27 |

As a test, six supercells were drawn from the harmonic phonons' own distribution of displacements, with zero-point motion. This is the rms force that the harmonic constants miss in them, as a share of the whole, at the first of 100, 300 and 600 K where it passes 40%. The test's supercell is smaller than the phonons', and has harmonic constants of its own. A large share need not shift an element's mean frequency much.

| T (K) | All atoms of F1-3 | F | K | Zn | Ag | Au | Tl |
| --- | --- | --- | --- | --- | --- | --- | --- |
| 300 | 41% | 39% | 33% | 34% | 71% | 25% | 45% |

Polymorph F1-3's thermal expansion couldn't be calculated. To first order, warming to 300 K would strain it by 0.2% in the mean and 3.2% along one direction, and that theory is used only up to 1.7% and 3%. On the 8×8×4 mesh that gives the expansion, which can miss softer modes between its points, its lowest interpolated branch reaches 0.20i THz, and so soft a branch can make the strains from warming far too large. With the force constants interpolated between the supercell's own wave vectors, F1-3 has imaginary modes down to 0.24i THz, which are left out of any sum that meets them. At q = (1/2, 0, 1/2) in the conventional cell's reciprocal axes, interpolation gives 0.24i THz, and a supercell that holds that wave vector gives 0.22i THz. So the potential has a weak instability there, and values that hang on the lowest modes are unsure. In F1-3 41% of the rms force at 300 K isn't harmonic, so its values at that temperature and above are rough. No separate long-range electric term is added to the phonons, so the splitting of longitudinal from transverse optical modes is missing at Γ and rough near it. Values above room temperature assume that the phase survives.
